# The insertion of one atom for S2: LiAgH2O2

Its self-consistent runs, the preliminary ones and those for corrections included. Energies and band edges depend on the cutoff and k-points, and different programs and functionals share no zero
| Program | Functional | Cutoff (eV) | Cell | Å³/atom | k-points | Energy (eV) | Pressure (GPa) | Largest force (eV/Å) |
| --- | --- | --- | --- | --- | --- | --- | --- | --- |
| VASP | r2scan+rvv10 | 600 | Li4Ag4O8H9 | 10.359 | 10 | −194.57572 | −3.179 | 1.4991 |
| VASP | r2scan+rvv10 (spin) | 600 | Li4Ag4O8H9 | 10.359 | 10 | −194.59576 | −3.103 | 1.5092 |
| VASP | r2scan+rvv10 (spin) | 600 | Li4Ag4O8H9 | 10.359 | 10 | −194.59576 | −3.104 | 1.5092 |
| VASP | r2scan+rvv10 | 600 | Li4Ag4O8H9 | 9.211 | 10 | −195.08905 | −0.093 | 0.0313 |
| VASP | r2scan+rvv10 | 600 | Li4Ag4O8H9 | 10.269 | 10 | −194.32966 | −4.777 | 2.8711 |
| VASP | r2scan+rvv10 (spin) | 600 | Li4Ag4O8H9 | 10.269 | 10 | −194.34276 | −4.750 | 2.8695 |
| VASP | r2scan+rvv10 | 600 | Li4Ag4O8H9 | 9.120 | 10 | −195.02018 | −0.055 | 0.0420 |
| VASP | r2scan+rvv10 | 600 | Li4Ag4O8H9 | 9.170 | 10 | −195.08931 | 0.020 | 0.0122 |
| VASP | r2scan+rvv10 | 600 | Li4Ag4O8H9 | 9.170 | 26 | −195.09514 | −0.086 | 0.1192 |
| VASP | r2scan+rvv10 | 600 | Li4Ag4O8H8 | 9.237 | 8 | −192.62039 | −0.078 | 0.0060 |
| VASP | r2scan+rvv10 | 600 | Li4Ag4O8H8 | 9.237 | 20 | −192.62245 | −0.273 | 0.0063 |
| VASP | r2scan+rvv10 | 600 | Li4Ag4O8H8 | 9.213 | 10 | −192.61980 | −0.034 | 0.0300 |
| VASP | r2scan+rvv10 | 600 | Li4Ag4O8H8 | 9.213 | 26 | −192.62173 | −0.201 | 0.0332 |
